# Powder patterns and thermal motion: TiXeO3, polymorph S1

DFT here is VASP in r²SCAN+rVV10.

The nominal charges in TiXeO3 are Ti +4, Xe +2 and O -2.

Conventional cell of polymorph S1 in DFT, without thermal expansion
| Space group | a (Å) | b | c | α (°) | β | γ |
| --- | --- | --- | --- | --- | --- | --- |
| P1 | 7.420 | 8.969 | 20.766 | 86.7 | 83.3 | 90.0 |

Its highest X-ray peaks from 2θ = 3.1° to 70°, simulated for a wavelength of 1.5406 Å and lines 0.12° wide, each given by the reflection that adds the most at its top
| h k l | d (Å) | 2θ (°) | Peak's height (highest = 100) |
| --- | --- | --- | --- |
| 0 0 1 | 20.587 | 4.29 | 100 |
| 0 0 4 | 5.147 | 17.22 | 22 |
| 1 2 −1 | 3.679 | 24.17 | 24 |
| 0 0 6 | 3.431 | 25.95 | 35 |
| 2 0 −2 | 3.346 | 26.62 | 17 |
| 2 0 −3 | 3.098 | 28.80 | 22 |

Mean square displacements in S1 at 300 K, in the learned potential (Å²)
| O | Ti | Xe |
| --- | --- | --- |
| 0.1196 | 0.0096 | 0.1136 |

Limits and warnings
Texture, absorption, anomalous scattering and diffuse scattering are left out.
The peaks' angles have no error bar, since the learned potential's relaxed structure is too far from DFT's for their lines to be compared.
No thermal expansion could be calculated for S1, so its cell is the static one, and a warm sample's lines would shift.
The neutron pattern is the nuclei's alone, with no magnetic lines.
For these phonons DFT's structure of S1 was relaxed afresh in the learned potential, which changed it by 1.6% in volume and up to 0.34 Å in an atom's place. Only the thermal motion and expansion come from the result, which can differ from the search's structure too.
With the force constants interpolated between the supercell's own wave vectors, S1 has imaginary modes down to 0.38i THz, which are left out of any sum that meets them. At q = (0, 1/2, 0) in the conventional cell's reciprocal axes, interpolation gives 0.38i THz, and a supercell that holds that wave vector gives 0.38i THz. So the structure may distort when cold, and values that hang on the lowest modes are unsure.
In S1 87% of the rms force at 100 K isn't harmonic, so its values at that temperature and above are rough.
No separate long-range electric term is added to the phonons, so the splitting of longitudinal from transverse optical modes is missing at Γ and rough near it.
